# Phonons of F1 in DFT: Li4Fe2SnBr14

Calculated with VASP (r²SCAN+rVV10) and phonopy.

## The displacements

| Run | Atom | Displacement (Å) | Energy above the undisplaced cell (meV) | Restoring force over displacement (eV/Å²) | Electronic steps |
| --- | --- | --- | --- | --- | --- |
| 1 | Li 1 | 0.0133 −0.0149 0.0000 | 0.18 | 1.911 | 23 |
| 2 | Li 1 | 0.0133 0.0149 −0.0000 | 0.16 | 1.611 | 24 |
| 3 | Li 1 | −0.0055 −0.0005 0.0192 | 0.46 | 1.287 | 23 |
| 4 | Li 3 | 0.0133 −0.0149 0.0000 | 0.36 | 0.779 | 24 |
| 5 | Li 3 | 0.0133 0.0149 −0.0000 | 0.34 | 2.200 | 24 |
| 6 | Li 3 | −0.0055 −0.0005 0.0192 | 0.22 | 2.979 | 24 |
| 7 | Fe 9 | 0.0133 −0.0149 0.0000 | 1.34 | 6.858 | 23 |
| 8 | Fe 9 | 0.0133 0.0149 −0.0000 | 1.05 | 5.933 | 23 |
| 9 | Fe 9 | −0.0055 −0.0005 0.0192 | 1.38 | 6.355 | 21 |
| 10 | Br 13 | 0.0133 −0.0149 0.0000 | 0.90 | 3.547 | 23 |
| 11 | Br 13 | 0.0133 0.0149 −0.0000 | 0.83 | 5.256 | 23 |
| 12 | Br 13 | −0.0055 −0.0005 0.0192 | 0.65 | 3.956 | 23 |
| 13 | Br 15 | 0.0133 −0.0149 0.0000 | 1.42 | 6.932 | 23 |
| 14 | Br 15 | 0.0133 0.0149 −0.0000 | 0.62 | 3.161 | 23 |
| 15 | Br 15 | −0.0055 −0.0005 0.0192 | 0.71 | 2.938 | 23 |
| 16 | Br 17 | 0.0133 −0.0149 0.0000 | 0.49 | 2.879 | 24 |
| 17 | Br 17 | 0.0133 0.0149 −0.0000 | 0.97 | 5.275 | 25 |
| 18 | Br 17 | −0.0055 −0.0005 0.0192 | 1.25 | 4.409 | 23 |
| 19 | Br 19 | 0.0133 −0.0149 0.0000 | 0.84 | 3.555 | 23 |
| 20 | Br 19 | 0.0133 0.0149 −0.0000 | 0.49 | 2.830 | 23 |
| 21 | Br 19 | −0.0055 −0.0005 0.0192 | 1.09 | 5.425 | 23 |
| 22 | Br 21 | 0.0133 −0.0149 0.0000 | 0.67 | 3.652 | 25 |
| 23 | Br 21 | 0.0133 0.0149 −0.0000 | 0.51 | 2.451 | 23 |
| 24 | Br 21 | −0.0055 −0.0005 0.0192 | 1.02 | 5.113 | 23 |
| 25 | Br 23 | 0.0133 −0.0149 0.0000 | 0.66 | 2.719 | 23 |
| 26 | Br 23 | 0.0133 0.0149 −0.0000 | 1.32 | 6.750 | 23 |
| 27 | Br 23 | −0.0055 −0.0005 0.0192 | 0.81 | 4.054 | 24 |
| 28 | Br 25 | 0.0133 −0.0149 0.0000 | 1.20 | 6.566 | 23 |
| 29 | Br 25 | 0.0133 0.0149 −0.0000 | 0.71 | 3.617 | 23 |
| 30 | Br 25 | −0.0055 −0.0005 0.0192 | 0.65 | 3.138 | 23 |
| 31 | Sn 41 | 0.0133 −0.0149 0.0000 | 2.31 | 11.506 | 23 |
| 32 | Sn 41 | 0.0133 0.0149 −0.0000 | 2.45 | 12.220 | 23 |
| 33 | Sn 41 | −0.0055 −0.0005 0.0192 | 2.39 | 11.948 | 23 |
| 34 | Li 1 | −0.0133 0.0149 −0.0000 | 0.31 | 1.119 | 23 |
| 35 | Li 1 | −0.0133 −0.0149 0.0000 | 0.28 | 0.939 | 24 |
| 36 | Li 1 | 0.0055 0.0005 −0.0192 | 0.51 | 1.765 | 24 |
| 37 | Li 3 | −0.0133 0.0149 −0.0000 | 0.20 | 2.013 | 23 |
| 38 | Li 3 | −0.0133 −0.0149 0.0000 | 0.24 | 1.401 | 23 |
| 39 | Li 3 | 0.0055 0.0005 −0.0192 | 0.52 | 0.335 | 24 |
| 40 | Fe 9 | −0.0133 0.0149 −0.0000 | 1.34 | 6.635 | 23 |
| 41 | Fe 9 | −0.0133 −0.0149 0.0000 | 1.28 | 5.497 | 23 |
| 42 | Fe 9 | 0.0055 0.0005 −0.0192 | 1.16 | 6.481 | 24 |
| 43 | Br 13 | −0.0133 0.0149 −0.0000 | 0.56 | 3.622 | 21 |
| 44 | Br 13 | −0.0133 −0.0149 0.0000 | 1.23 | 5.032 | 23 |
| 45 | Br 13 | 0.0055 0.0005 −0.0192 | 0.96 | 4.024 | 24 |
| 46 | Br 15 | −0.0133 0.0149 −0.0000 | 1.26 | 6.546 | 24 |
| 47 | Br 15 | −0.0133 −0.0149 0.0000 | 0.66 | 3.224 | 23 |
| 48 | Br 15 | 0.0055 0.0005 −0.0192 | 0.46 | 2.880 | 23 |
| 49 | Br 17 | −0.0133 0.0149 −0.0000 | 0.67 | 2.919 | 25 |
| 50 | Br 17 | −0.0133 −0.0149 0.0000 | 1.09 | 5.064 | 23 |
| 51 | Br 17 | 0.0055 0.0005 −0.0192 | 0.53 | 4.490 | 24 |
| 52 | Br 19 | −0.0133 0.0149 −0.0000 | 0.57 | 3.487 | 23 |
| 53 | Br 19 | −0.0133 −0.0149 0.0000 | 0.66 | 2.912 | 25 |
| 54 | Br 19 | 0.0055 0.0005 −0.0192 | 1.05 | 5.205 | 23 |
| 55 | Br 21 | −0.0133 0.0149 −0.0000 | 0.80 | 3.716 | 23 |
| 56 | Br 21 | −0.0133 −0.0149 0.0000 | 0.47 | 2.386 | 24 |
| 57 | Br 21 | 0.0055 0.0005 −0.0192 | 1.06 | 5.327 | 23 |
| 58 | Br 23 | −0.0133 0.0149 −0.0000 | 0.42 | 2.666 | 24 |
| 59 | Br 23 | −0.0133 −0.0149 0.0000 | 1.47 | 7.152 | 23 |
| 60 | Br 23 | 0.0055 0.0005 −0.0192 | 0.80 | 3.977 | 23 |
| 61 | Br 25 | −0.0133 0.0149 −0.0000 | 1.51 | 6.939 | 23 |
| 62 | Br 25 | −0.0133 −0.0149 0.0000 | 0.73 | 3.561 | 23 |
| 63 | Br 25 | 0.0055 0.0005 −0.0192 | 0.62 | 3.180 | 23 |
| 64 | Sn 41 | −0.0133 0.0149 −0.0000 | 2.31 | 11.507 | 23 |
| 65 | Sn 41 | −0.0133 −0.0149 0.0000 | 2.45 | 12.223 | 23 |
| 66 | Sn 41 | 0.0055 0.0005 −0.0192 | 2.39 | 11.947 | 24 |

## The run that the report quotes

```
DAV:  17    -0.554616475245E+03   -0.21978E-03   -0.40144E-04 13005   0.283E-01    0.118E-01
DAV:  18    -0.554616578910E+03   -0.10366E-03   -0.69907E-05 13260   0.586E-02    0.269E-02
DAV:  19    -0.554616581806E+03   -0.28964E-05   -0.24604E-05 10680   0.769E-02    0.195E-02
DAV:  20    -0.554616576543E+03    0.52626E-05   -0.24205E-05 10920   0.258E-02    0.685E-03
DAV:  21    -0.554616567526E+03    0.90175E-05   -0.14322E-06  6120   0.161E-02    0.384E-03
DAV:  22    -0.554616561145E+03    0.63805E-05   -0.13737E-06  6120   0.120E-02    0.293E-03
DAV:  23    -0.554616561304E+03   -0.15864E-06   -0.68272E-07  5565   0.127E-02
   1 F= -.55461656E+03 E0= -.55461656E+03  d E =-.198209E-15  mag=    19.9999
```

```
  FREE ENERGIE OF THE ION-ELECTRON SYSTEM (eV)
  ---------------------------------------------------
  free  energy   TOTEN  =      -554.61656130 eV

  energy  without entropy=     -554.61656130  energy(sigma->0) =     -554.61656130
 POSITION                                       TOTAL-FORCE (eV/Angst)
 -----------------------------------------------------------------------------------
      4.89426      1.48840      2.42072         0.012885     -0.001306     -0.000862
      4.89415     -5.80946      2.42751         0.010749      0.007742      0.007959
      1.63776      2.48176      4.00012        -0.015683      0.012027      0.016121
      8.16264      2.48198      3.99786        -0.001048      0.013982      0.003585
      8.14976     -2.75450      7.34271         0.013713     -0.002751     -0.023545
      1.62488     -2.75472      7.34498        -0.001018     -0.004681     -0.010985
      4.89327     -1.76114      8.92211        -0.014511      0.010576      0.009285
      4.89338      5.53672      8.91533        -0.012369      0.001398      0.000368
      8.15805     -0.84868     10.42109         0.005633      0.008312      0.002370
      1.63317     -0.84891     10.42336         0.005043      0.007714      0.002278
      1.62947      0.57594      0.92175        -0.007767     -0.002532      0.010849
      8.15435      0.57616      0.91948        -0.007251     -0.001804      0.011039
      9.30533     -1.67980      0.02145         0.003887      0.010954      0.006855
      2.78045     -1.68003      0.02372         0.004362      0.013681      0.007418
      7.15794     -4.57459      1.53934         0.001902      0.000194     -0.010853
      7.15805      2.72327      1.53256        -0.001982      0.001200     -0.009131
      6.03988      6.52431      1.47608         0.007519     -0.001774     -0.019835
      6.03977     -0.77355      1.48287         0.007141     -0.001452     -0.019730
      3.84269      3.80332      3.27376        -0.000809      0.008093     -0.001509
      3.84258     -3.49454      3.28054         0.016988     -0.004940      0.064158
      2.62695      0.15202      3.11570         0.000896     -0.003333     -0.001179
      9.15183      0.15224      3.11343        -0.001384     -0.005298     -0.001597
      7.01659     -2.48591      4.87589        -0.041679     -0.018862      0.026505
      7.01669      4.81195      4.86911        -0.000711      0.005161      0.000246
      5.96701     -6.05211      4.89057        -0.007819      0.020608      0.017832
      5.96711      1.24575      4.88379         0.006996     -0.007046      0.003100
      3.82052      5.77937      6.45226        -0.004530      0.005214      0.001313
      3.82041     -1.51849      6.45905        -0.019556      0.033556      0.015915
      2.77094      2.21316      6.46695         0.002614     -0.009924      0.003345
      2.77083     -5.08469      6.47373        -0.040315     -0.035301      0.029798
      7.16058     -0.42476      8.22714        -0.003208      0.001758     -0.003616
      0.63570     -0.42498      8.22940        -0.000917      0.003776     -0.003157
      5.94483     -4.07606      8.06908         0.024439     -0.022837      0.074195
      5.94494      3.22180      8.06230         0.003898     -0.009071      0.003570
      3.74764     -6.79705      9.86675        -0.008347      0.000621      0.015487
      3.74775      0.50081      9.85997        -0.007987      0.000282      0.015377
      2.62958      4.30185      9.80350        -0.000353     -0.005629      0.006044
      2.62947     -2.99601      9.81028         0.003579     -0.006657      0.004285
      0.48219      1.40706     11.32138        -0.001978     -0.012499     -0.010607
      7.00707      1.40729     11.31912        -0.002438     -0.015219     -0.011161
      4.88818     -3.78576      5.69403         0.073095      0.002252     -0.227635
      4.89382      3.51256      5.66803        -0.001680      0.003813     -0.003895
 -----------------------------------------------------------------------------------
    total drift:                               -0.000074      0.000110     -0.000086
```

## Frequencies at the wave vectors that the supercell holds, in THz

(0.500, 0.500, 0.000): 1.32 1.35 1.39 1.47 1.52 1.59 1.62 1.77 1.80 1.82 1.93 2.15 2.22 2.31 2.38 2.40 2.50 2.55 2.58 2.62 2.62 2.68 2.77 3.00 3.08 3.18 3.25 3.36 3.40 3.44 3.47 3.56 3.64 3.74 3.79 3.83 3.83 4.40 4.47 4.51 4.54 5.25 5.27 5.37 5.73 5.75 5.91 5.93 6.00 6.02 6.23 6.48 7.04 7.16 7.18 7.58 7.79 8.07 8.07 8.35 8.72 9.06 9.16

Further known sources of error: the PAW files or their frozen cores.
